# Powder patterns and thermal motion: NaB4SbF16, polymorph S870

DFT here is VASP in r²SCAN+rVV10.

The nominal charges in NaB4SbF16 are Na +1, B +3, Sb +3 and F -1.

Conventional cell of polymorph S870 in DFT, without thermal expansion
| Space group | a (Å) | b | c | α (°) | β | γ |
| --- | --- | --- | --- | --- | --- | --- |
| P1 | 4.417 | 4.502 | 14.562 | 85.7 | 89.8 | 82.8 |

Its highest X-ray peaks from 2θ = 3.1° to 70°, simulated for a wavelength of 1.5406 Å and lines 0.12° wide, each given by the reflection that adds the most at its top, and how far the learned potential's own cell would shift that
| h k l | d (Å) | 2θ (°) | Peak's height (highest = 100) | Shift in 2θ (°) |
| --- | --- | --- | --- | --- |
| 0 0 1 | 14.520 | 6.08 | 100 | −0.16 |
| 0 1 0 | 4.454 | 19.92 | 20 | −0.29 |
| 1 0 −1 | 4.203 | 21.12 | 18 | −0.33 |
| 1 0 −2 | 3.762 | 23.63 | 19 | −0.48 |
| 0 1 −2 | 3.674 | 24.20 | 25 | −0.49 |
| 0 1 3 | 3.409 | 26.12 | 16 | −0.46 |

Mean square displacements in S870 at 300 K, in the learned potential (Å²)
| B | F | Na | Sb |
| --- | --- | --- | --- |
| 0.0575 | 0.1056 | 0.0287 | 0.0305 |

Limits and warnings
Texture, absorption, anomalous scattering and diffuse scattering are left out.
No thermal expansion could be calculated for S870, so its cell is the static one, and a warm sample's lines would shift.
Neutrons are strongly absorbed by natural B, and that absorption is left out.
For these phonons DFT's structure of S870 was relaxed afresh in the learned potential, which changed it by 5.3% in volume and up to 0.14 Å in an atom's place. Only the thermal motion and expansion come from the result, which can differ from the search's structure too.
With the force constants interpolated between the supercell's own wave vectors, S870 has imaginary modes down to 0.65i THz, which are left out of any sum that meets them. At q = (−1/2, 0, −1/2) in the conventional cell's reciprocal axes, interpolation gives 0.42i THz, and a supercell that holds that wave vector gives 0.41i THz. So the structure may distort when cold, and values that hang on the lowest modes are unsure.
In S870 43% of the rms force at 100 K isn't harmonic, so its values at that temperature and above are rough.
No separate long-range electric term is added to the phonons, so the splitting of longitudinal from transverse optical modes is missing at Γ and rough near it.
